# A search for spin spirals for F2-1: FeCuNiO3

Its self-consistent runs, the preliminary ones and those for corrections included. Energies and band edges depend on the program, functional, cutoff and k-points. A gap that is reported also takes in k-points off these meshes
| Program | Functional | Cutoff (eV) | Cell | Å³/atom | k-points | Energy (eV) | Band edges on its mesh (eV) | Pressure (GPa) | Largest force (eV/Å) |
| --- | --- | --- | --- | --- | --- | --- | --- | --- | --- |
| Our DFT code | r2scan+rvv10 (spin) | 500 | Cu4Ni4Fe4O12 | 10.490 | 99 | −74655.36570 | 11.8761 12.6333 | −2.040 | 0.4544 |
| Our DFT code | r2scan+rvv10 (spin) | 500 | Cu2Ni2Fe2O6 | 10.490 | 116 | −37327.59511 | 11.7837 12.3462 | −1.426 | 0.1932 |
| Our DFT code | r2scan+rvv10 (spin) | 500 | Cu2Ni2Fe2O6 | 10.490 | 116 | −37327.66093 | 11.8022 12.2888 | −1.832 | 0.3100 |
| Our DFT code | r2scan+rvv10 (spin) | 500 | Cu2Ni2Fe2O6 | 10.490 | 116 | −37327.33994 | 11.9205 12.4422 | −0.963 | 0.3504 |
| Our DFT code | r2scan+rvv10 (spin) | 500 | Cu4Ni4Fe4O12 | 10.490 | 61 | −74655.09838 | 11.7968 12.3172 | −1.440 | 0.3602 |
| Our DFT code | r2scan+rvv10 (spin) | 500 | Cu4Ni4Fe4O12 | 10.490 | 61 | −74654.84879 | 11.7988 12.2942 | −1.026 | 0.2184 |
| Our DFT code | r2scan+rvv10 (spin) | 500 | Cu4Ni4Fe4O12 | 10.490 | 65 | −74655.05635 | 11.8088 12.2915 | −1.289 | 0.2678 |
| Our DFT code | r2scan+rvv10 (spin) | 500 | Cu4Ni4Fe4O12 | 10.490 | 99 | −74655.03744 | 11.8556 12.6181 | −1.560 | 0.6033 |
| Our DFT code | r2scan+rvv10 (spin) | 500 | Cu4Ni4Fe4O12 | 10.490 | 65 | −74654.91273 | 11.8040 12.3120 | −1.111 | 0.2994 |
| Our DFT code | r2scan+rvv10 (spin) | 500 | Cu4Ni4Fe4O12 | 10.490 | 68 | −74654.65600 | 11.8671 12.3243 | −0.903 | 0.3404 |
| Our DFT code | r2scan+rvv10 (spin) | 500 | Cu4Ni4Fe4O12 | 10.490 | 99 | −74654.88282 | 11.8702 12.2773 | −0.967 | 0.2959 |
| Our DFT code | r2scan+rvv10 (spin) | 500 | Cu4Ni4Fe4O12 | 10.490 | 60 | −74654.51067 |  | −0.183 | 0.0272 |
| Our DFT code | r2scan+rvv10 (spin) | 500 | Cu2Ni2Fe2O6 | 10.490 | 116 | −37327.25533 |  | −0.183 | 0.0271 |
| Our DFT code | r2scan+rvv10 (spin) | 500 | Cu4Ni4Fe4O12 | 10.490 | 61 | −74654.51065 |  | −0.183 | 0.0272 |
| Our DFT code | r2scan+rvv10 (spin) | 500 | Cu4Ni4Fe4O12 | 10.490 | 65 | −74654.51066 |  | −0.183 | 0.0272 |
| Our DFT code | r2scan+rvv10 (spin) | 500 | Cu4Ni4Fe4O12 | 10.490 | 68 | −74654.51060 |  | −0.183 | 0.0272 |
| Our DFT code | r2scan+rvv10 (spin) | 500 | Cu4Ni4Fe4O12 | 10.490 | 122 | −74655.19195 | 11.8715 12.6282 | −1.773 | 0.4279 |
| Our DFT code | r2scan+rvv10 (spin) | 500 | Cu4Ni4Fe4O12 | 10.490 | 122 | −74655.36571 | 11.8761 12.6297 | −2.039 | 0.4543 |
| Our DFT code | r2scan+rvv10 (spin) | 500 | Cu6Ni6Fe6O18 | 10.490 | 82 | −111982.72682 | 11.8528 12.4520 | −1.616 | 0.4790 |
| Our DFT code | r2scan+rvv10 (spin) | 500 | Cu4Ni4Fe4O12 | 10.490 | 122 | −74655.36566 | 11.8761 12.6341 | −2.040 | 0.4544 |
| Our DFT code | r2scan+rvv10 (spin) | 500 | Cu4Ni4Fe4O12 | 10.490 | 124 | −74655.35559 | 11.7971 12.6309 | −2.028 | 0.4531 |
| Our DFT code | r2scan+rvv10 (spin) | 500 | Cu4Ni4Fe4O12 | 10.490 | 124 | −74655.36568 | 11.8761 12.6316 | −2.039 | 0.4543 |
| Our DFT code | r2scan+rvv10 (spin) | 500 | Cu6Ni6Fe6O18 | 10.490 | 48 | −111982.52640 | 11.8768 12.4943 | −1.482 | 0.5910 |
| Our DFT code | r2scan+rvv10 (spin) | 500 | Cu4Ni4Fe4O12 | 10.490 | 109 | −74655.36572 | 11.8761 12.6344 | −2.040 | 0.4544 |
| Our DFT code | r2scan+rvv10 (spin) | 500 | Cu4Ni4Fe4O12 | 10.490 | 110 | −74655.17983 | 11.8753 12.6212 | −1.753 | 0.4275 |
| Our DFT code | r2scan+rvv10 (spin) | 500 | Cu6Ni6Fe6O18 | 10.490 | 82 | −111982.77481 | 11.8509 12.5390 | −1.717 | 0.4645 |
| Our DFT code | r2scan+rvv10 (spin) | 500 | Cu4Ni4Fe4O12 | 10.490 | 122 | −74655.36569 | 11.8760 12.6361 | −2.040 | 0.4544 |
| Our DFT code | r2scan+rvv10 (spin) | 500 | Cu6Ni6Fe6O18 | 10.490 | 74 | −111982.63537 | 11.8516 12.5194 | −1.606 | 0.5001 |
| Our DFT code | r2scan+rvv10 (non-collinear) | 500 | Cu6Ni6Fe6O18 | 10.490 | 48 | −111983.00926 | 11.8558 12.3671 |  |  |
| Our DFT code | r2scan+rvv10 (spin) | 500 | Cu4Ni4Fe4O12 | 10.490 | 116 | −74655.36567 | 11.8761 12.6293 | −2.040 | 0.4544 |
| Our DFT code | r2scan+rvv10 (spin) | 500 | Cu6Ni6Fe6O18 | 10.490 | 82 | −111982.78567 | 11.8672 12.4830 | −1.704 | 0.5192 |
| Our DFT code | r2scan+rvv10 (spin) | 500 | Cu6Ni6Fe6O18 | 10.490 | 82 | −111982.63552 | 11.8485 12.5774 | −1.614 | 0.5967 |
| Our DFT code | r2scan+rvv10 (spin) | 500 | Cu4Ni4Fe4O12 | 10.490 | 122 | −74655.36571 | 11.8761 12.6329 | −2.040 | 0.4544 |
